# A shear to the peak of the stress for S20: Os5Pd3

Its self-consistent runs, the preliminary ones and those for corrections included. Energies and band edges depend on the cutoff and k-points, and different programs and functionals share no zero
| Program | Functional | Cutoff (eV) | Cell | Å³/atom | k-points | Energy (eV) | Pressure (GPa) | Largest force (eV/Å) |
| --- | --- | --- | --- | --- | --- | --- | --- | --- |
| Our DFT code | r2scan+rvv10 | 500 | Os5Pd3 | 14.198 | 44 | −77926.06226 | −0.002 | 0.0009 |
| Our DFT code | r2scan+rvv10 | 500 | Os5Pd3 | 14.198 | 85 | −77926.05693 | −0.001 | 0.0372 |
| Our DFT code | r2scan+rvv10 | 500 | Os5Pd3 | 14.198 | 218 | −77926.04995 | 0.050 | 0.0005 |
| Our DFT code | r2scan+rvv10 | 500 | Os5Pd3 | 14.340 | 394 | −77926.02896 | −3.083 | 0.0021 |
| Our DFT code | r2scan+rvv10 | 500 | Os5Pd3 | 14.340 | 218 | −77926.03130 | −3.112 | 0.0008 |
| Our DFT code | r2scan+rvv10 | 500 | Os5Pd3 | 14.340 | 218 | −77926.03219 | −2.731 | 0.0008 |
| Our DFT code | r2scan+rvv10 | 500 | Os5Pd3 | 14.200 | 218 | −77926.05001 | 0.001 | 0.0016 |
| Our DFT code | r2scan+rvv10 | 500 | Os5Pd3 | 14.207 | 218 | −77926.00597 | 0.262 | 0.0016 |
| Our DFT code | r2scan+rvv10 | 500 | Os5Pd3 | 14.223 | 218 | −77926.00744 | −0.015 | 0.0010 |
| Our DFT code | r2scan+rvv10 | 500 | Os5Pd3 | 14.222 | 218 | −77926.00744 | −0.003 | 0.0005 |
| Our DFT code | r2scan+rvv10 | 500 | Os5Pd3 | 14.203 | 218 | −77926.03545 | 0.062 | 0.0009 |
| Our DFT code | r2scan+rvv10 | 500 | Os5Pd3 | 14.206 | 218 | −77926.03551 | −0.011 | 0.0018 |
| Our DFT code | r2scan+rvv10 | 500 | Os5Pd3 | 14.206 | 218 | −77926.03551 | −0.000 | 0.0015 |
| Our DFT code | r2scan+rvv10 | 500 | Os5Pd3 | 14.211 | 218 | −77926.01391 | 0.089 | 0.0009 |
| Our DFT code | r2scan+rvv10 | 500 | Os5Pd3 | 14.216 | 218 | −77926.01395 | −0.004 | 0.0014 |
| Our DFT code | r2scan+rvv10 | 500 | Os5Pd3 | 14.226 | 218 | −77926.00700 | −0.085 | 0.0014 |
| Our DFT code | r2scan+rvv10 | 500 | Os5Pd3 | 14.221 | 218 | −77926.00745 | 0.018 | 0.0011 |
| Our DFT code | r2scan+rvv10 | 500 | Os5Pd3 | 14.222 | 218 | −77926.00744 | −0.003 | 0.0009 |
| Our DFT code | r2scan+rvv10 | 500 | Os5Pd3 | 14.211 | 218 | −77926.02540 | −0.007 | 0.0004 |
| Our DFT code | r2scan+rvv10 | 500 | Os5Pd3 | 14.221 | 218 | −77926.00199 | 0.038 | 0.0017 |
| Our DFT code | r2scan+rvv10 | 500 | Os5Pd3 | 14.222 | 218 | −77926.00200 | 0.007 | 0.0008 |
